# A search for the voltage window for S53: NiH2BrN

Its self-consistent runs, the preliminary ones and those for corrections included. Energies and band edges depend on the cutoff and k-points, and different programs and functionals share no zero
| Program | Functional | Cutoff (eV) | Cell | Å³/atom | k-points | Energy (eV) | Pressure (GPa) | Largest force (eV/Å) |
| --- | --- | --- | --- | --- | --- | --- | --- | --- |
| VASP | r2scan+rvv10 (spin) | 500 | N4 | 22.291 | 15 | −36.05273 |  | 0.8849 |
| VASP | r2scan+rvv10 | 600 | N4 | 20.298 | 9 | −36.10098 | 0.019 | 0.0264 |
| VASP | r2scan+rvv10 | 600 | N4 | 20.020 | 9 | −36.10134 | 0.048 | 0.0305 |
| VASP | r2scan+rvv10 | 600 | N4 | 20.020 | 39 | −36.10165 | −0.016 | 0.0299 |
| VASP | r2scan+rvv10 (spin) | 500 | Ni1Br2 | 25.353 | 10 | −40.55010 |  | 0.0350 |
| VASP | r2scan+rvv10 (spin) | 600 | Ni1Br2 | 23.473 | 8 | −40.60236 | 0.033 | 0.0010 |
| VASP | r2scan+rvv10 (spin) | 600 | Ni1Br2 | 23.467 | 8 | −40.60229 | 0.014 | 0.0005 |
| VASP | r2scan+rvv10 | 500 | Ni1Br2 | 23.467 | 10 | −39.26828 |  | 0.2086 |
| VASP | r2scan+rvv10 (spin) | 500 | Ni1Br2 | 23.467 | 10 | −40.57282 |  | 0.0015 |
| VASP | r2scan+rvv10 (spin) | 500 | Ni2Br4 | 23.467 | 13 | −81.10075 |  | 0.0210 |
| VASP | r2scan+rvv10 (spin) | 500 | Ni2Br4 | 23.467 | 8 | −81.15532 |  | 0.0036 |
| VASP | r2scan+rvv10 (spin) | 500 | Ni1Br2 | 23.467 | 16 | −40.57291 |  | 0.0016 |
| VASP | r2scan+rvv10 (spin) | 500 | Ni2Br4 | 23.467 | 21 | −81.11106 |  | 0.0244 |
| VASP | r2scan+rvv10 (spin) | 500 | Ni1Br2 | 23.467 | 20 | −40.57288 |  | 0.0020 |
| VASP | r2scan+rvv10 (spin) | 600 | Ni2Br4 | 23.467 | 20 | −81.21481 | −0.038 | 0.0112 |
| VASP | r2scan+rvv10 (spin) | 500 | Ni1H6Br2N2 | 12.586 | 12 | −82.96161 |  | 0.0846 |
| VASP | r2scan+rvv10 (spin) | 600 | Ni1H6Br2N2 | 11.617 | 11 | −83.07777 | 0.025 | 0.0201 |
| VASP | r2scan+rvv10 | 500 | Ni1H6Br2N2 | 11.617 | 12 | −81.88574 |  | 0.7972 |
| VASP | r2scan+rvv10 (spin) | 500 | Ni1H6Br2N2 | 11.617 | 12 | −83.01580 |  | 0.0378 |
| VASP | r2scan+rvv10 (spin) | 500 | Ni2H12Br4N4 | 11.617 | 6 | −166.00905 |  | 0.0379 |
| VASP | r2scan+rvv10 (spin) | 500 | Ni2H12Br4N4 | 11.617 | 9 | −166.04426 |  | 0.0407 |
| VASP | r2scan+rvv10 (spin) | 500 | Ni1H6Br2N2 | 11.617 | 14 | −83.01471 |  | 0.0379 |
| VASP | r2scan+rvv10 (spin) | 600 | Ni2H12Br4N4 | 11.634 | 8 | −166.17239 | −0.006 | 0.0278 |
| VASP | r2scan+rvv10 (spin) | 600 | Ni1H6Br2N2 | 11.617 | 53 | −83.08082 | −0.097 | 0.0193 |
| VASP | r2scan+rvv10 (spin) | 600 | Ni2H12Br4N4 | 11.634 | 30 | −166.17573 | −0.202 | 0.0246 |
| VASP | r2scan+rvv10 (spin) | 500 | Li1Br1 | 20.878 | 10 | −20.60768 |  | 0.0000 |
| VASP | r2scan+rvv10 | 600 | Li1Br1 | 20.242 | 8 | −20.60864 | 0.021 | 0.0000 |
| VASP | r2scan+rvv10 | 600 | Li1Br1 | 20.242 | 29 | −20.61835 | −0.082 | 0.0000 |
| VASP | r2scan+rvv10 (spin) | 500 | Ni6N2 | 9.614 | 12 | −91.99659 |  | 0.0192 |
| VASP | r2scan+rvv10 | 600 | Ni6N2 | 9.503 | 15 | −92.21552 | 0.015 | 0.0067 |
| VASP | r2scan+rvv10 (spin) | 500 | Ni6N2 | 9.503 | 40 | −92.00866 |  | 0.0141 |
| VASP | r2scan+rvv10 | 500 | Ni6N2 | 9.503 | 40 | −92.00866 |  | 0.0079 |
| VASP | r2scan+rvv10 | 600 | Ni6N2 | 9.503 | 72 | −92.22037 | 0.060 | 0.0053 |
